# The insertion of one atom for F3-1: Ru5W3O20

Its self-consistent runs, the preliminary ones and those for corrections included. Energies and band edges depend on the cutoff and k-points, and different programs and functionals share no zero
| Program | Functional | Cutoff (eV) | Cell | Å³/atom | k-points | Energy (eV) | Pressure (GPa) | Largest force (eV/Å) |
| --- | --- | --- | --- | --- | --- | --- | --- | --- |
| VASP | r2scan+rvv10 (spin) | 600 | Ru5W3O20H1 | 10.642 | 10 | −449.23702 | 0.241 | 1.6825 |
| VASP | r2scan+rvv10 (spin) | 600 | Ru5W3O20H1 | 10.642 | 10 | −449.23702 | 0.233 | 1.6824 |
| VASP | r2scan+rvv10 (spin) | 600 | Ru5W3O20H1 | 10.646 | 10 | −449.29333 | 0.014 | 0.0295 |
| VASP | r2scan+rvv10 (spin) | 600 | Ru5W3O20H1 | 10.682 | 10 | −448.96304 | −0.309 | 0.9474 |
| VASP | r2scan+rvv10 (spin) | 600 | Ru5W3O20H1 | 10.682 | 10 | −448.96683 | −0.309 | 1.0568 |
| VASP | r2scan+rvv10 (spin) | 600 | Ru5W3O20H1 | 10.664 | 10 | −449.06331 | −0.021 | 0.0073 |
| VASP | r2scan+rvv10 (spin) | 600 | Ru5W3O20H1 | 10.644 | 10 | −449.29356 | 0.013 | 0.0188 |
| VASP | r2scan+rvv10 (spin) | 600 | Ru5W3O20H1 | 10.644 | 23 | −449.29458 | −0.004 | 0.0217 |
| VASP | r2scan+rvv10 (spin) | 600 | Ru5W3O20 | 10.955 | 8 | −444.69974 | 0.019 | 0.0120 |
| VASP | r2scan+rvv10 (spin) | 600 | Ru5W3O20 | 10.955 | 16 | −444.70486 | −0.012 | 0.0241 |
| VASP | r2scan+rvv10 (spin) | 600 | Ru5W3O20H1 | 10.644 | 23 | −449.29456 | −0.016 | 0.0226 |
| VASP | r2scan+rvv10 (spin) | 500 | H24O12 | 7.553 | 6 | −189.25167 |  | 0.1471 |
| VASP | r2scan+rvv10 | 600 | H24O12 | 7.623 | 6 | −189.36414 | 0.038 | 0.0126 |
| VASP | r2scan+rvv10 | 600 | H24O12 | 7.623 | 16 | −189.36403 | −0.232 | 0.0126 |
| VASP | r2scan+rvv10 (spin) | 500 | Ru4O10 | 10.544 | 13 | −171.80389 |  | 0.5710 |
| VASP | r2scan+rvv10 | 600 | Ru4O10 | 10.347 | 18 | −171.86504 | 0.039 | 0.0217 |
| VASP | r2scan+rvv10 (spin) | 500 | Ru4O10 | 10.347 | 31 | −171.81022 |  | 0.0680 |
| VASP | r2scan+rvv10 | 500 | Ru4O10 | 10.347 | 31 | −171.80957 |  | 0.0681 |
| VASP | r2scan+rvv10 (spin) | 500 | Ru4O10 | 10.347 | 31 | −172.20051 |  | 0.1795 |
| VASP | r2scan+rvv10 (spin) | 500 | Ru4O10 | 10.347 | 31 | −171.80950 |  | 0.0686 |
| VASP | r2scan+rvv10 (spin) | 500 | Ru4O10 | 10.347 | 31 | −171.90402 |  | 0.4392 |
| VASP | r2scan+rvv10 (spin) | 500 | Ru8O20 | 10.347 | 18 | −343.92293 |  | 0.3123 |
| VASP | r2scan+rvv10 (spin) | 600 | Ru4O10 | 10.450 | 18 | −172.28283 | 0.110 | 0.0060 |
| VASP | r2scan+rvv10 (spin) | 600 | Ru4O10 | 10.450 | 104 | −172.28425 | 0.040 | 0.0164 |
| VASP | r2scan+rvv10 (spin) | 500 | Ru2O4 | 10.396 | 15 | −80.16348 |  | 0.1386 |
| VASP | r2scan+rvv10 | 600 | Ru2O4 | 10.327 | 24 | −80.19025 | −0.016 | 0.0177 |
| VASP | r2scan+rvv10 (spin) | 500 | Ru2O4 | 10.327 | 33 | −80.16431 |  | 0.0301 |
| VASP | r2scan+rvv10 | 500 | Ru2O4 | 10.327 | 33 | −80.16432 |  | 0.0307 |
| VASP | r2scan+rvv10 (spin) | 500 | Ru2O4 | 10.327 | 33 | −80.23112 |  | 0.1119 |
| VASP | r2scan+rvv10 (spin) | 500 | Ru4O8 | 10.327 | 18 | −160.34612 |  | 0.3556 |
| VASP | r2scan+rvv10 (spin) | 500 | Ru4O8 | 10.327 | 32 | −160.32042 |  | 0.1980 |
| VASP | r2scan+rvv10 (spin) | 500 | Ru4O8 | 10.327 | 17 | −160.34830 |  | 0.3839 |
| VASP | r2scan+rvv10 (spin) | 600 | Ru4O8 | 10.333 | 13 | −160.41010 | 0.024 | 0.0029 |
| VASP | r2scan+rvv10 (spin) | 600 | Ru4O8 | 10.324 | 13 | −160.40806 | −0.024 | 0.0008 |
| VASP | r2scan+rvv10 (spin) | 600 | Ru2O4 | 10.422 | 24 | −80.24957 | 0.023 | 0.0257 |
| VASP | r2scan+rvv10 (spin) | 600 | Ru2O4 | 10.422 | 84 | −80.25477 | −0.007 | 0.0274 |
| VASP | r2scan+rvv10 (spin) | 500 | W8O24 | 13.453 | 10 | −637.95511 |  | 0.4422 |
| VASP | r2scan+rvv10 | 600 | W8O24 | 12.763 | 6 | −638.16627 | −0.045 | 0.0142 |
| VASP | r2scan+rvv10 | 600 | W8O24 | 12.763 | 26 | −638.22360 | −0.052 | 0.0675 |
